# Powder patterns and thermal motion: CsAl3HgH12, polymorph S21

DFT here is VASP in r²SCAN+rVV10.

The nominal charges in CsAl3HgH12 are Cs +1, Al +3, Hg +2 and H -1.

Conventional cell of polymorph S21 in DFT, without thermal expansion
| Space group | a (Å) | b | c | α (°) | β | γ |
| --- | --- | --- | --- | --- | --- | --- |
| Cm | 19.122 | 5.797 | 7.910 | 90.0 | 99.9 | 90.0 |

Its highest X-ray peaks from 2θ = 3.1° to 70°, simulated for a wavelength of 1.5406 Å and lines 0.12° wide, each given by the reflection that adds the most at its top
| h k l | d (Å) | 2θ (°) | Peak's height (highest = 100) |
| --- | --- | --- | --- |
| 2 0 0 | 9.419 | 9.38 | 100 |
| 0 0 1 | 7.792 | 11.35 | 45 |
| 2 0 1 | 5.553 | 15.95 | 30 |
| 2 0 2 | 3.400 | 26.19 | 36 |
| 5 1 −1 | 3.086 | 28.91 | 40 |
| 0 2 0 | 2.899 | 30.82 | 29 |

Mean square displacements in S21 at 300 K, in the learned potential (Å²)
| H | Al | Cs | Hg |
| --- | --- | --- | --- |
| 0.0609 | 0.0177 | 0.0426 | 0.0794 |

Limits and warnings
Texture, absorption, anomalous scattering and diffuse scattering are left out.
The peaks' angles have no error bar, since the learned potential's relaxed structure is too far from DFT's for their lines to be compared.
No thermal expansion could be calculated for S21, so its cell is the static one, and a warm sample's lines would shift.
Neutrons are strongly absorbed by natural Hg, and that absorption is left out.
For these phonons DFT's structure of S21 was relaxed afresh in the learned potential, which changed it by 4.0% in volume and up to 0.35 Å in an atom's place. Only the thermal motion and expansion come from the result, which can differ from the search's structure too.
With the force constants interpolated between the supercell's own wave vectors, S21 has imaginary modes down to 0.40i THz, which are left out of any sum that meets them. At q = (1, 0, 0) in the conventional cell's reciprocal axes, interpolation gives 0.40i THz, and a supercell that holds that wave vector gives 0.25 THz. So that mode is an artefact of the interpolation. False softness tends to overstate the atoms' thermal motion, and makes other values that hang on the lowest modes less sure.
In S21 70% of the rms force at 100 K isn't harmonic, so its values at that temperature and above are rough.
No separate long-range electric term is added to the phonons, so the splitting of longitudinal from transverse optical modes is missing at Γ and rough near it.
Ordinary hydrogen gives neutrons a large incoherent background, and the deuteride's strengths would differ.




Further known sources of error: the form of the fit or interpolation; the mesh of k-points or wave vectors.